# Inelastic neutron scattering: Sm4Au3Br11, polymorph S2

The nominal charges in Sm4Au3Br11 are Sm +2, Au +1 and Br -1.

Inelastic neutron scattering of polymorph S2: peaks of a powder's coherent one-phonon spectrum at 20 K, from the learned potential's phonons, averaged over Q from 2 to 10 1/Å
A peak is a bin, 0.33 meV wide, that stands over three combined standard errors above the dip between it and any higher one. The search starts after the first bin that lies wholly above 0.1 THz, and at most the ten highest are listed.
| Energy (meV) | THz | S (fm² per meV and atom) | Standard error of S over ten batches of directions |
| --- | --- | --- | --- |
| 2.1 | 0.52 | 0.3334 | ±0.0148 |
| 7.1 | 1.72 | 0.1552 | ±0.0035 |
| 8.4 | 2.04 | 0.1949 | ±0.0043 |
| 10.1 | 2.44 | 0.2597 | ±0.0046 |
| 12.1 | 2.92 | 0.1793 | ±0.0028 |
| 14.1 | 3.40 | 0.1895 | ±0.0028 |
| 16.0 | 3.88 | 0.2340 | ±0.0038 |
| 18.4 | 4.44 | 0.0617 | ±0.0014 |
| 20.7 | 5.00 | 0.0917 | ±0.0023 |
| 25.3 | 6.12 | 0.0223 | ±0.0009 |

Limits and warnings
The bars cover the sampling alone. Incoherent scattering, absorption, scattering by several phonons and the modes' widths are left out, as is which Q and E an instrument can reach.
In S2 41% of the rms force at 600 K isn't harmonic, so its values at that temperature and above are rough.
No separate long-range electric term is added to the phonons, so the splitting of longitudinal from transverse optical modes is missing at Γ and rough near it.
Neutrons are strongly absorbed by natural Sm, and that absorption is left out.
The potential has no spins, and magnetic scattering is left out.
The scattering length of Sm is complex and depends on energy, and one real number is used for it.

Wall time and hardware
The phonons, the pair distributions and the neutron spectra together, in the learned potential, for S2 (36 atoms in the cell): 34 s on one H100 and 20 CPU cores, both shared with up to five other calculations.
